# Local structure and the atoms' vibrations: NaZn2AsSe, polymorph F3-6

The nominal charges in NaZn2AsSe are Na +1, Zn +2, As -3 and Se -2.

Local structure and the atoms' vibrations of polymorph F3-6: near contacts, from the learned potential's harmonic phonons
| Pair | Contacts in the primitive cell | Mean length (Å) | Static variance (Å²) | Thermal σ² at 20 K (Å²) | At 300 K | Range of lengths (Å) | Range of σ² at 300 K |
| --- | --- | --- | --- | --- | --- | --- | --- |
| Na–Zn from 3.23 Å | 12 | 3.276 | 0.0025 | 0.0072 | 0.0270 | 3.227 to 3.326 | 0.0233 to 0.0308 |
| Na–Zn from 3.69 Å | 12 | 3.704 | 0.0001 | 0.0074 | 0.0271 | 3.692 to 3.716 | 0.0269 to 0.0273 |
| Na–As | 12 | 3.090 | 0.0005 | 0.0065 | 0.0217 | 3.068 to 3.112 | 0.0214 to 0.0220 |
| Na–Se | 12 | 3.036 | 0.0000 | 0.0068 | 0.0229 | 3.031 to 3.041 | 0.0229 to 0.0229 |
| Zn–As | 16 | 2.414 | 0.0023 | 0.0021 | 0.0047 | 2.375 to 2.510 | 0.0038 to 0.0068 |
| Zn–Se from 2.54 Å | 12 | 2.552 | 0.0001 | 0.0030 | 0.0090 | 2.543 to 2.561 | 0.0083 to 0.0096 |
| Zn–Se from 3.06 Å | 2 | 3.065 | 0.0000 | 0.0076 | 0.0555 | 3.065 to 3.065 | 0.0555 to 0.0555 |

The atoms' vibrations in F3-6, where β is the reduced partition function ratio for a nominal isotope one unit heavier than the element's mean mass
| Element | Kinetic energy at 300 K (meV) | Mean force constant (N/m) | 1000 ln β per mass unit at 300 K | At 600 K |
| --- | --- | --- | --- | --- |
| Na | 40.32 | 28 | 2.49 | 0.63 |
| Zn | 40.60 | 96 | 1.06 | 0.27 |
| As | 41.51 | 166 | 1.39 | 0.35 |
| Se | 40.17 | 88 | 0.67 | 0.17 |

Limits and warnings
The motion is harmonic, so the peaks are symmetric. These values have no error bar of their own. In a shaken cell the potential's harmonic forces are 1.05 times r²SCAN+rVV10's, and σ² goes as the inverse square root of that ratio when cold and as its inverse when hot.
For Se in F3-6 43% of the rms force isn't harmonic at 600 K, so that element's motion is rough from there.
No separate long-range electric term is added to the phonons, so the splitting of longitudinal from transverse optical modes is missing at Γ and rough near it.

Wall time and hardware
The phonons, the pair distributions and the neutron spectra together, in the learned potential, for F3-6 (20 atoms in the cell): 9 s on one H100 and 20 CPU cores, both shared with up to five other calculations.
